# Carrier masses: Lu2Cr3I12F3, polymorph S8

The nominal charges in Lu2Cr3I12F3 are Lu +3, Cr +3, I -1 and F -1.

Band edges (VASP, r²SCAN+U without spin–orbit coupling; interpolated by BoltzTraP2)
| State | Share that it stands for at 300 K | k-points | Valence top (eV) | Conduction bottom (eV) | Gap (eV) | Fit's miss at held-out points (meV) |
| --- | --- | --- | --- | --- | --- | --- |
| S8 | 1.00 | 92 | 1.829 | 3.171 | 1.341 | 2.0 |

Spins
U − J is 2 eV on Cr d, as fixed by matching HSE06's moment in this compound. The moments were started parallel, as in the lowest of the calculated orders that fit this cell, and the cell ended with 18.0 μB. That state is kept at every temperature. That parts the two spins' edges by 164 meV for holes and over 1.2 eV for electrons. Once heat disorders the moments both spins would count alike, which can double a band's effective density of states and add up to (k/e) ln 2 to the size of its Seebeck coefficient.

Effective masses at 300 K and a net doping of 10¹⁷ per cm³, in mₑ (BoltzTraP2; the conductivity mass is the harmonic mean of three perpendicular axes; k and [u v w], a lattice direction within 8°, refer to the cell that was run, which may be oblique and unlike the conventional one, and directions in round brackets are Cartesian in its frame; ± is the largest change with a tenth of the k-points left out)
| State | Carriers | Edge at k | Valleys there, with spin | Band's width (eV) | Conductivity mass | Lightest | Heaviest | Density-of-states mass |
| --- | --- | --- | --- | --- | --- | --- | --- | --- |
| S8 | holes | (0, 0, 0.5) | 1 | 0.24 | 1.56 ± 0.02 | 0.87 along [0 −1 0] | over 30 along [0 −1 −2] | 1.4 |
| S8 | electrons | (0.5, 0, 0.5) | 1 | 0.17 | 2.61 ± 0.01 | 1.0 along [−1 0 0] | over 30 along [0 −1 −2] | 2.1 |

The undoped crystal, with the gap for atoms at rest as these bands have it
| State | T (K) | Gap (eV) | N_c (per cm³) | N_v (per cm³) | Carriers of each kind (per cm³) |
| --- | --- | --- | --- | --- | --- |
| S8 | 300 | 1.34 | 7.5×10¹⁹ | 4.2×10¹⁹ | 3.1×10⁸ |
| S8 | 600 | 1.34 | 2.7×10²⁰ | 1.5×10²⁰ | 4.7×10¹⁴ |
| S8 | 900 | 1.34 | 5.6×10²⁰ | 3.4×10²⁰ | 7.7×10¹⁶ |

The doped crystal at 300 K with one time between collisions (none for a conductivity mass over 3, and no Hall factor across an axis with such a mass)
| State | Carriers | Hall factor at 10¹⁷, for a field along the lightest, middle and heaviest axes |
| --- | --- | --- |
| S8 | holes | none, none, 0.85 |

No mobility from the Boltzmann equation
For holes and electrons: Moments that heat has disordered would scatter the carriers and change their bands, which this calculation leaves out.

Wall time and hardware
VASP, r²SCAN+U, the density and the bands at 92 k-points, with their fit; 40 atoms; 15642 s on 60 CPUs (AMD EPYC)
BoltzTraP2, four fits of the bands with their transport sums; 40 atoms; 14 s on 4 CPUs (AMD EPYC)
BoltzTraP2, one fit with the sums for the Hall factor; 40 atoms; 11 s on 16 CPUs (AMD EPYC)
